# The insertion of one atom for S1: Zn3Ag2As2O9

Its self-consistent runs, the preliminary ones and those for corrections included. Energies and band edges depend on the cutoff and k-points, and different programs and functionals share no zero
| Program | Functional | Cutoff (eV) | Cell | Å³/atom | k-points | Energy (eV) | Pressure (GPa) | Largest force (eV/Å) |
| --- | --- | --- | --- | --- | --- | --- | --- | --- |
| VASP | r2scan+rvv10 | 600 | Ag2Zn3As2O9H1 | 12.937 | 10 | −166.43039 | −8.034 | 1.1537 |
| VASP | r2scan+rvv10 (spin) | 600 | Ag2Zn3As2O9H1 | 12.937 | 10 | −166.43039 | −8.025 | 1.1542 |
| VASP | r2scan+rvv10 (spin) | 600 | Ag2Zn3As2O9H1 | 12.937 | 10 | −166.43039 | −8.046 | 1.1542 |
| VASP | r2scan+rvv10 | 600 | Ag2Zn3As2O9H1 | 11.986 | 10 | −167.04255 | 0.011 | 0.0185 |
| VASP | r2scan+rvv10 | 600 | Ag2Zn3As2O9H1 | 13.183 | 10 | −166.26501 | −8.378 | 1.2117 |
| VASP | r2scan+rvv10 (spin) | 600 | Ag2Zn3As2O9H1 | 13.183 | 10 | −166.26500 | −8.378 | 1.2106 |
| VASP | r2scan+rvv10 (spin) | 600 | Ag2Zn3As2O9H1 | 13.183 | 10 | −166.26500 | −8.390 | 1.2108 |
| VASP | r2scan+rvv10 | 600 | Ag2Zn3As2O9H1 | 12.035 | 10 | −166.87836 | −0.030 | 0.0287 |
| VASP | r2scan+rvv10 | 600 | Ag2Zn3As2O9H1 | 11.988 | 10 | −167.04222 | 0.117 | 0.0054 |
| VASP | r2scan+rvv10 | 600 | Ag2Zn3As2O9H1 | 11.988 | 26 | −167.06271 | −0.016 | 0.0166 |
| VASP | r2scan+rvv10 | 600 | Ag2Zn3As2O9 | 12.549 | 10 | −163.92589 | 0.022 | 0.0089 |
| VASP | r2scan+rvv10 | 600 | Ag2Zn3As2O9 | 12.549 | 26 | −163.93170 | 0.047 | 0.0088 |
| VASP | r2scan+rvv10 | 600 | Ag2Zn3As2O9 | 12.557 | 10 | −163.92573 | −0.056 | 0.0341 |
| VASP | r2scan+rvv10 | 600 | Ag2Zn3As2O9 | 12.557 | 26 | −163.93160 | 0.014 | 0.0350 |
